# A shear to the peak of the stress for S1: Zn3BP3O12

Its self-consistent runs, the preliminary ones and those for corrections included. Energies and band edges depend on the cutoff and k-points, and different programs and functionals share no zero. A gap that is reported also takes in k-points off these meshes
| Program | Functional | Cutoff (eV) | Cell | Å³/atom | k-points | Energy (eV) | Band edges on its mesh (eV) | Pressure (GPa) | Largest force (eV/Å) |
| --- | --- | --- | --- | --- | --- | --- | --- | --- | --- |
| Our DFT code | r2scan+rvv10 | 500 | Zn6B2P6O24 | 11.124 | 11 | −38472.99328 | 4.3944 9.0890 | 0.002 | 0.0066 |
| Our DFT code | r2scan+rvv10 | 500 | Zn6B2P6O24 | 11.124 | 33 | −38472.99327 | 4.3948 9.0890 | 0.003 | 0.0066 |
| Our DFT code | r2scan+rvv10 | 500 | Zn6B2P6O24 | 11.124 | 16 | −38472.98680 | 4.4068 9.0857 | −0.113 | 0.0013 |
| Our DFT code | r2scan+rvv10 | 500 | Zn6B2P6O24 | 11.235 | 16 | −38472.96807 | 4.2683 8.9225 | −0.790 | 0.0025 |
| Our DFT code | r2scan+rvv10 | 500 | Zn6B2P6O24 | 11.235 | 16 | −38472.96620 | 4.2799 8.9094 | −1.027 | 0.0021 |
| Our DFT code | r2scan+rvv10 | 500 | Zn6B2P6O24 | 11.235 | 16 | −38472.96758 | 4.2790 8.9233 | −0.924 | 0.0018 |
| Our DFT code | r2scan+rvv10 | 500 | Zn6B2P6O24 | 11.098 | 16 | −38472.98818 | 4.4415 9.1218 | 0.006 | 0.0015 |
| Our DFT code | r2scan+rvv10 | 500 | Zn6B2P6O24 | 11.099 | 16 | −38472.98818 | 4.4405 9.1203 | −0.010 | 0.0023 |
| Our DFT code | r2scan+rvv10 | 500 | Zn6B2P6O24 | 11.098 | 16 | −38472.98818 | 4.4411 9.1213 | 0.000 | 0.0017 |
| Our DFT code | r2scan+rvv10 | 500 | Zn6B2P6O24 | 11.021 | 16 | −38472.89838 | 4.5821 9.2094 | 0.160 | 0.0020 |
| Our DFT code | r2scan+rvv10 | 500 | Zn6B2P6O24 | 11.032 | 16 | −38472.89891 | 4.5700 9.1938 | 0.063 | 0.0012 |
| Our DFT code | r2scan+rvv10 | 500 | Zn6B2P6O24 | 11.036 | 16 | −38472.89905 | 4.5649 9.1878 | 0.035 | 0.0008 |
| Our DFT code | r2scan+rvv10 | 500 | Zn6B2P6O24 | 11.042 | 16 | −38472.89920 | 4.5580 9.1801 | 0.002 | 0.0009 |
| Our DFT code | r2scan+rvv10 | 500 | Zn6B2P6O24 | 10.963 | 16 | −38472.57608 | 4.7232 9.2240 | 0.002 | 0.0006 |
| Our DFT code | r2scan+rvv10 | 500 | Zn6B2P6O24 | 10.897 | 16 | −38472.73869 | 4.7552 9.3466 | 0.503 | 0.0015 |
| Our DFT code | r2scan+rvv10 | 500 | Zn6B2P6O24 | 10.799 | 16 | −38472.76845 | 4.8927 9.4982 | 0.540 | 0.0025 |
| Our DFT code | r2scan+rvv10 | 500 | Zn6B2P6O24 | 10.897 | 16 | −38472.78697 | 4.7714 9.3402 | −0.063 | 0.0005 |
| Our DFT code | r2scan+rvv10 | 500 | Zn6B2P6O24 | 10.892 | 16 | −38472.78743 | 4.7757 9.3508 | 0.015 | 0.0013 |
| Our DFT code | r2scan+rvv10 | 500 | Zn6B2P6O24 | 10.893 | 16 | −38472.78737 | 4.7747 9.3490 | 0.001 | 0.0006 |
| Our DFT code | r2scan+rvv10 | 500 | Zn6B2P6O24 | 11.070 | 16 | −38472.95894 | 4.5005 9.1529 | −0.017 | 0.0017 |
| Our DFT code | r2scan+rvv10 | 500 | Zn6B2P6O24 | 11.069 | 16 | −38472.95899 | 4.5021 9.1552 | −0.004 | 0.0008 |
| Our DFT code | r2scan+rvv10 | 500 | Zn6B2P6O24 | 10.973 | 16 | −38472.80588 | 4.6323 9.2217 | 0.247 | 0.0012 |
| Our DFT code | r2scan+rvv10 | 500 | Zn6B2P6O24 | 10.890 | 16 | −38472.83599 | 4.7564 9.3433 | 0.133 | 0.0023 |
| Our DFT code | r2scan+rvv10 | 500 | Zn6B2P6O24 | 10.942 | 16 | −38472.85054 | 4.6845 9.2679 | 0.003 | 0.0023 |
| Our DFT code | r2scan+rvv10 | 500 | Zn6B2P6O24 | 10.942 | 16 | −38472.85056 | 4.6847 9.2689 | 0.008 | 0.0015 |
| Our DFT code | r2scan+rvv10 | 500 | Zn6B2P6O24 | 10.942 | 16 | −38472.85057 | 4.6840 9.2677 | −0.001 | 0.0011 |
| Our DFT code | r2scan+rvv10 | 500 | Zn6B2P6O24 | 11.055 | 16 | −38472.93319 | 4.5306 9.1685 | −0.003 | 0.0017 |
| Our DFT code | r2scan+rvv10 | 500 | Zn6B2P6O24 | 11.055 | 16 | −38472.93323 | 4.5310 9.1693 | 0.002 | 0.0020 |
| Our DFT code | r2scan+rvv10 | 500 | Zn6B2P6O24 | 11.023 | 16 | −38472.84040 | 4.5980 9.1938 | 0.013 | 0.0022 |
| Our DFT code | r2scan+rvv10 | 500 | Zn6B2P6O24 | 11.022 | 16 | −38472.84021 | 4.5998 9.1939 | 0.002 | 0.0010 |
